# A search for the easiest sulfiding for F1-1: Ba3Sr2PbSe6O18

Its self-consistent runs, the preliminary ones and those for corrections included. Energies and band edges depend on the cutoff and k-points, and different programs and functionals share no zero
| Program | Functional | Cutoff (eV) | Cell | Å³/atom | k-points | Energy (eV) | Pressure (GPa) | Largest force (eV/Å) |
| --- | --- | --- | --- | --- | --- | --- | --- | --- |
| VASP | r2scan+rvv10 (spin) | 500 | Ba2Se2O6 | 17.486 | 12 | −138.80840 |  | 0.0664 |
| VASP | r2scan+rvv10 | 600 | Ba2Se2O6 | 17.115 | 11 | −138.82769 | 0.032 | 0.0084 |
| VASP | r2scan+rvv10 | 600 | Ba2Se2O6 | 17.115 | 42 | −138.82790 | 0.006 | 0.0078 |
| VASP | r2scan+rvv10 (spin) | 500 | Pb2Se2O6 | 15.970 | 14 | −185.67066 |  | 0.1150 |
| VASP | r2scan+rvv10 | 600 | Pb2Se2O6 | 15.567 | 11 | −185.69575 | 0.042 | 0.0100 |
| VASP | r2scan+rvv10 | 600 | Pb2Se2O6 | 15.567 | 48 | −185.69539 | 0.017 | 0.0103 |
| VASP | r2scan+rvv10 (spin) | 500 | Sr2Se2O6 | 15.346 | 14 | −123.10687 |  | 0.1273 |
| VASP | r2scan+rvv10 | 600 | Sr2Se2O6 | 15.009 | 11 | −123.12702 | −0.009 | 0.0089 |
| VASP | r2scan+rvv10 | 600 | Sr2Se2O6 | 15.009 | 48 | −123.12686 | −0.021 | 0.0090 |
| VASP | r2scan+rvv10 | 600 | S1H2 | 650.000 | 1 | −14.82476 | −0.001 | 0.0002 |
| VASP | r2scan+rvv10 | 600 | O1H2 | 650.000 | 1 | −15.06425 | −0.002 | 0.0013 |
| VASP | r2scan+rvv10 | 600 | O1H2 | 650.000 | 1 | −15.06427 | −0.002 | 0.0012 |
| VASP | r2scan+rvv10 (spin) | 500 | Pb1Se1 | 29.580 | 10 | −71.07349 |  | 0.0000 |
| VASP | r2scan+rvv10 | 600 | Pb1Se1 | 28.992 | 8 | −71.06243 | 0.111 | 0.0000 |
| VASP | r2scan+rvv10 | 600 | Pb1Se1 | 28.974 | 10 | −71.08074 | −0.006 | 0.0000 |
| VASP | r2scan+rvv10 | 600 | Pb1Se1 | 28.974 | 20 | −71.07363 | 0.083 | 0.0000 |
| VASP | r2scan+rvv10 (spin) | 500 | Ba4S4O16 | 14.245 | 8 | −292.50017 |  | 0.1461 |
| VASP | r2scan+rvv10 | 600 | Ba4S4O16 | 14.215 | 6 | −293.16480 | −0.047 | 0.0307 |
| VASP | r2scan+rvv10 | 600 | Ba4S4O16 | 14.213 | 6 | −293.16573 | 0.005 | 0.0035 |
| VASP | r2scan+rvv10 | 600 | Ba4S4O16 | 14.213 | 20 | −293.16638 | −0.065 | 0.0036 |
| VASP | r2scan+rvv10 (spin) | 500 | Ba4S4O16 | 14.519 | 8 | −293.02377 |  | 0.1234 |
| VASP | r2scan+rvv10 | 600 | Ba4S4O16 | 14.210 | 6 | −293.16511 | −0.047 | 0.0298 |
| VASP | r2scan+rvv10 | 600 | Ba4S4O16 | 14.210 | 20 | −293.16619 | −0.091 | 0.0282 |
| VASP | r2scan+rvv10 (spin) | 500 | Sr4Se4O12 | 15.347 | 8 | −246.23506 |  | 0.1418 |
| VASP | r2scan+rvv10 | 600 | Sr4Se4O12 | 15.021 | 6 | −246.24660 | −0.024 | 0.0101 |
| VASP | r2scan+rvv10 | 600 | Sr4Se4O12 | 15.021 | 22 | −246.25183 | −0.007 | 0.0173 |
